# A search for the easiest sulfiding for F1-1: Na2Li3In2Cu3Ag2Sn4S2O12

Its self-consistent runs, the preliminary ones and those for corrections included. Energies and band edges depend on the cutoff and k-points, and different programs and functionals share no zero
| Program | Functional | Cutoff (eV) | Cell | Å³/atom | k-points | Energy (eV) | Pressure (GPa) | Largest force (eV/Å) |
| --- | --- | --- | --- | --- | --- | --- | --- | --- |
| VASP | r2scan+rvv10 (spin) | 500 | In16O24 | 13.093 | 4 | −570.43758 |  | 0.0326 |
| VASP | r2scan+rvv10 | 600 | In16O24 | 13.003 | 3 | −570.41631 | 0.024 | 0.0049 |
| VASP | r2scan+rvv10 | 600 | In16O24 | 13.003 | 8 | −570.43170 | 0.065 | 0.0064 |
| VASP | r2scan+rvv10 (spin) | 500 | Sn2O4 | 12.091 | 15 | −83.33456 |  | 0.0493 |
| VASP | r2scan+rvv10 | 600 | Sn2O4 | 12.034 | 12 | −83.33603 | −0.226 | 0.0032 |
| VASP | r2scan+rvv10 | 600 | Sn2O4 | 12.034 | 42 | −83.34061 | −0.148 | 0.0051 |
| VASP | r2scan+rvv10 (spin) | 500 | Na1In1S2 | 21.059 | 10 | −45.67285 |  | 0.0413 |
| VASP | r2scan+rvv10 | 600 | Na1In1S2 | 20.640 | 8 | −45.62071 | 0.138 | 0.0192 |
| VASP | r2scan+rvv10 | 600 | Na1In1S2 | 20.640 | 35 | −45.68149 | 0.060 | 0.0417 |
| VASP | r2scan+rvv10 (spin) | 500 | Li4Sn2O6 | 9.649 | 15 | −124.83000 |  | 0.0270 |
| VASP | r2scan+rvv10 | 600 | Li4Sn2O6 | 9.570 | 10 | −124.84735 | 0.087 | 0.0088 |
| VASP | r2scan+rvv10 | 600 | Li4Sn2O6 | 9.570 | 60 | −124.85040 | 0.076 | 0.0086 |
| VASP | r2scan+rvv10 (spin) | 500 | Na4S2O8 | 12.435 | 12 | −103.03082 |  | 0.0555 |
| VASP | r2scan+rvv10 | 600 | Na4S2O8 | 12.143 | 7 | −103.09043 | 0.019 | 0.0029 |
| VASP | r2scan+rvv10 | 600 | Na4S2O8 | 12.143 | 28 | −103.09106 | 0.049 | 0.0031 |
| VASP | r2scan+rvv10 (spin) | 500 | Na4In4Sn4O16 | 12.288 | 8 | −346.30389 |  | 0.1001 |
| VASP | r2scan+rvv10 | 600 | Na4In4Sn4O16 | 12.152 | 8 | −346.31914 | 0.001 | 0.0151 |
| VASP | r2scan+rvv10 | 600 | Na4In4Sn4O16 | 12.152 | 20 | −346.32817 | 0.006 | 0.0152 |
| VASP | r2scan+rvv10 | 600 | S1H2 | 650.000 | 1 | −14.82476 | −0.001 | 0.0001 |
| VASP | r2scan+rvv10 | 600 | O1H2 | 650.000 | 1 | −15.06425 | −0.002 | 0.0013 |
| VASP | r2scan+rvv10 | 600 | O1H2 | 650.000 | 1 | −15.06426 | −0.002 | 0.0012 |
| VASP | r2scan+rvv10 (spin) | 500 | Na2Cu10S6 | 16.087 | 6 | −167.04808 |  | 0.0173 |
| VASP | r2scan+rvv10 | 600 | Na2Cu10S6 | 15.688 | 8 | −167.03317 | −0.006 | 0.0023 |
| VASP | r2scan+rvv10 (spin) | 500 | Na2Cu10S6 | 15.688 | 15 | −167.05952 |  | 0.0102 |
| VASP | r2scan+rvv10 | 500 | Na2Cu10S6 | 15.688 | 15 | −167.05953 |  | 0.0106 |
| VASP | r2scan+rvv10 | 600 | Na2Cu10S6 | 15.688 | 28 | −167.02551 | −0.015 | 0.0064 |
| VASP | r2scan+rvv10 (spin) | 500 | In15Sn1O24 | 13.058 | 6 | −572.08551 |  | 0.0756 |
| VASP | r2scan+rvv10 | 600 | In15Sn1O24 | 13.086 | 6 | −572.06689 | −0.129 | 0.0063 |
| VASP | r2scan+rvv10 | 600 | In15Sn1O24 | 13.086 | 23 | −572.01597 | −0.066 | 0.0042 |
| VASP | r2scan+rvv10 (spin) | 500 | Na3Li1Sn2O6 | 11.455 | 14 | −121.46807 |  | 0.0359 |
| VASP | r2scan+rvv10 | 600 | Na3Li1Sn2O6 | 11.305 | 10 | −121.48380 | 0.090 | 0.0090 |
| VASP | r2scan+rvv10 | 600 | Na3Li1Sn2O6 | 11.305 | 53 | −121.48602 | 0.077 | 0.0083 |
